# Searches of neighbouring compositions: AlCrGaAgBr8O

DFT here is VASP in r²SCAN+rVV10. “The potential” is a learned interatomic potential.

AlAgBr4, as DFT relaxed it:
Pnma; a 13.842, b 7.975, c 6.585, α 90.0, β 90.0, γ 90.0
Al 4c 0.660 0.250 0.619
Ag 4c 0.678 0.750 0.607
Br 4c 0.857 0.750 0.770
Br 4c 0.677 0.750 0.200
Br 8d 0.918 0.520 0.256
Al has 4 Br at 2.31 Å; Ag has 4 Br at 2.68–2.71 Å.

The relaxation of AlAgBr4 on the coarser k-mesh, printed by the script:
step   energy/eV  volume/Å³  force/(eV/Å)  pressure/GPa  cycles
   1  -334.73597    719.468        0.1269         0.512      10
   2  -334.73747    733.943        0.1235         0.204      15
   3  -334.75131    726.867        0.0093         0.025      11

VASP's OSZICAR for AlAgBr4, on the final 4×3×2 k-mesh:
       N       E                     dE             d eps       ncg     rms          rms(c)
DAV:   1    -0.334890667415E+03   -0.33489E+03   -0.54868E+00  3944   0.120E+01    0.325E+00
DAV:   2    -0.334796350714E+03    0.94317E-01   -0.42103E-01  4968   0.834E+00    0.255E+00
DAV:   3    -0.334806184547E+03   -0.98338E-02   -0.24060E-01  4704   0.304E+00    0.146E+00
DAV:   4    -0.334806091589E+03    0.92958E-04   -0.92945E-02  4768   0.428E+00    0.797E-01
DAV:   5    -0.334803664154E+03    0.24274E-02   -0.26675E-02  4788   0.221E+00    0.489E-01
DAV:   6    -0.334803252159E+03    0.41199E-03   -0.21501E-03  4240   0.206E-01    0.559E-02
DAV:   7    -0.334803324999E+03   -0.72839E-04   -0.16972E-04  5032   0.832E-02    0.306E-02
DAV:   8    -0.334803316867E+03    0.81318E-05   -0.20583E-05  3056   0.839E-02    0.151E-02
DAV:   9    -0.334803321393E+03   -0.45256E-05   -0.10115E-05  2408   0.391E-02
   1 F= -.33480332E+03 E0= -.33480332E+03  d E =-.714522E-44

GaAgBr4, as DFT relaxed it:
P212121; a 6.582, b 8.027, c 13.799, α 90.0, β 90.0, γ 90.0
Ga 4a 0.885 0.499 0.910
Ag 4a 0.394 0.502 0.074
Br 4a 0.745 0.730 0.831
Br 4a 0.245 0.233 0.169
Br 4a 0.739 0.001 0.107
Br 4a 0.301 0.000 0.925
Ga has 4 Br at 2.34–2.35 Å; Ag has 4 Br at 2.68–2.71 Å.

The relaxation of GaAgBr4 on the coarser k-mesh, printed by the script:
step   energy/eV  volume/Å³  force/(eV/Å)  pressure/GPa  cycles
   1  -346.66039    717.547        0.1293         0.567      19
   2  -346.66902    731.988        0.1237         0.253      17
   3   -346.6804    729.052         0.013         0.002      14

VASP's OSZICAR for GaAgBr4, on the final 4×3×2 k-mesh:
       N       E                     dE             d eps       ncg     rms          rms(c)
DAV:   1    -0.346853866779E+03   -0.34685E+03   -0.66195E+00  5064   0.146E+01    0.528E+00
DAV:   2    -0.346722641050E+03    0.13123E+00   -0.59279E-01  5400   0.104E+01    0.327E+00
DAV:   3    -0.346746432626E+03   -0.23792E-01   -0.35318E-01  6272   0.374E+00    0.270E+00
DAV:   4    -0.346747407610E+03   -0.97498E-03   -0.31003E-02  6224   0.740E-01    0.257E+00
DAV:   5    -0.346746938220E+03    0.46939E-03   -0.34281E-02  6560   0.182E+00    0.189E+00
DAV:   6    -0.346745523383E+03    0.14148E-02   -0.26259E-02  6280   0.113E+00    0.684E-01
DAV:   7    -0.346739194228E+03    0.63292E-02   -0.13908E-02  5320   0.555E-01    0.127E+00
DAV:   8    -0.346740347499E+03   -0.11533E-02   -0.25162E-03  5776   0.299E-01    0.155E+00
DAV:   9    -0.346739574574E+03    0.77292E-03   -0.65959E-04  6248   0.171E-01    0.129E+00
DAV:  10    -0.346738593155E+03    0.98142E-03   -0.15933E-03  6456   0.264E-01    0.740E-01
DAV:  11    -0.346738535136E+03    0.58019E-04   -0.30319E-04  5232   0.883E-02    0.623E-01
DAV:  12    -0.346738169258E+03    0.36588E-03   -0.76739E-05  5304   0.928E-02    0.350E-01
DAV:  13    -0.346738015747E+03    0.15351E-03   -0.22611E-05  3304   0.345E-02    0.204E-01
DAV:  14    -0.346737951516E+03    0.64231E-04   -0.19458E-05  3296   0.249E-02    0.135E-01
DAV:  15    -0.346737860827E+03    0.90690E-04   -0.10185E-05  2896   0.308E-02    0.506E-02
DAV:  16    -0.346737817805E+03    0.43022E-04   -0.81066E-06  2960   0.269E-02    0.142E-02
DAV:  17    -0.346737801346E+03    0.16459E-04   -0.58085E-06  2880   0.122E-02    0.581E-03
DAV:  18    -0.346737795634E+03    0.57115E-05   -0.29665E-06  2856   0.145E-02
   1 F= -.34673780E+03 E0= -.34673780E+03  d E =-.536752E-34

AlGaAg2Br8, as DFT relaxed it:
Pmn21; a 8.007, b 13.822, c 6.588, α 90.0, β 90.0, γ 90.0
Al 2a 0.000 0.589 0.620
Ga 2a 0.500 0.911 0.387
Ag 2a 0.000 0.927 0.396
Ag 2a 0.500 0.573 0.608
Br 4b 0.769 0.169 0.746
Br 2a 0.000 0.426 0.701
Br 2a 0.500 0.076 0.302
Br 2a 0.000 0.107 0.240
Br 2a 0.500 0.393 0.771
Br 4b 0.729 0.333 0.257
Al has 4 Br at 2.31 Å; Ga has 4 Br at 2.34–2.35 Å; Ag has 4 Br at 2.68–2.72 Å.

The relaxation of AlGaAg2Br8 on the coarser k-mesh, printed by the script:
step   energy/eV  volume/Å³  force/(eV/Å)  pressure/GPa  cycles
   1  -340.69659    719.359        0.1342         0.527      15
   2  -340.70027    733.833        0.1315         0.231      19
   3  -340.71424    729.086        0.0161        -0.017      13

VASP's OSZICAR for AlGaAg2Br8, on the final 4×3×2 k-mesh:
       N       E                     dE             d eps       ncg     rms          rms(c)
DAV:   1    -0.340859264602E+03   -0.34086E+03   -0.59805E+00  4420   0.137E+01    0.308E+00
DAV:   2    -0.340755469312E+03    0.10380E+00   -0.61985E-01  5168   0.957E+00    0.365E+00
DAV:   3    -0.340768311537E+03   -0.12842E-01   -0.14752E-01  5416   0.138E+00    0.351E+00
DAV:   4    -0.340792985144E+03   -0.24674E-01   -0.10696E-01  5448   0.459E+00    0.314E+00
DAV:   5    -0.340818109453E+03   -0.25124E-01   -0.10361E-01  5828   0.199E+00    0.245E+00
DAV:   6    -0.340771635794E+03    0.46474E-01   -0.81967E-02  5768   0.421E+00    0.129E+00
DAV:   7    -0.340770061035E+03    0.15748E-02   -0.57325E-02  5528   0.122E+00    0.640E-01
DAV:   8    -0.340769743323E+03    0.31771E-03   -0.30262E-03  5956   0.520E-01    0.603E-01
DAV:   9    -0.340768785653E+03    0.95767E-03   -0.20204E-02  5200   0.187E+00    0.683E-01
DAV:  10    -0.340768538886E+03    0.24677E-03   -0.88774E-03  5208   0.131E+00    0.521E-02
DAV:  11    -0.340768765628E+03   -0.22674E-03   -0.15945E-03  5148   0.120E-01    0.114E-01
DAV:  12    -0.340768688273E+03    0.77355E-04   -0.12513E-04  5104   0.111E-01    0.997E-02
DAV:  13    -0.340768620752E+03    0.67521E-04   -0.15351E-04  4952   0.124E-01    0.266E-02
DAV:  14    -0.340768594734E+03    0.26018E-04   -0.22225E-05  3304   0.347E-02    0.167E-02
DAV:  15    -0.340768601054E+03   -0.63201E-05   -0.12310E-05  3068   0.459E-02
   1 F= -.34076860E+03 E0= -.34076860E+03  d E =-.207295E-18

Ga2AgBr7, as DFT relaxed it:
P-1; a 6.939, b 7.486, c 12.355, α 89.4, β 75.5, γ 88.7
Ga 2i 0.993 0.698 0.338
Ga 2i 0.721 0.044 0.176
Ag 2i 0.545 0.497 0.221
Br 2i 0.366 0.192 0.922
Br 2i 0.040 0.973 0.221
Br 2i 0.493 0.130 0.337
Br 2i 0.349 0.347 0.609
Br 2i 0.158 0.475 0.216
Br 2i 0.121 0.755 0.486
Br 2i 0.204 0.706 0.941
Ga has 4 Br at 2.28–2.48 Å; Ag has 5 Br at 2.67–3.07 Å.

The relaxation of Ga2AgBr7 on the coarser k-mesh, printed by the script:
step   energy/eV  volume/Å³  force/(eV/Å)  pressure/GPa  cycles
   1  -280.95187    614.323        0.1608         0.586      27
   2  -280.95377    626.686        0.1535           0.3      23
   3  -280.96929    621.984         0.025             0      15
   4  -280.97019    620.996        0.0163        -0.003      13

VASP's OSZICAR for Ga2AgBr7, on the final 4×3×2 k-mesh:
       N       E                     dE             d eps       ncg     rms          rms(c)
DAV:   1    -0.281041197463E+03   -0.28104E+03   -0.49716E+00  4480   0.133E+01    0.466E+00
DAV:   2    -0.280958032563E+03    0.83165E-01   -0.43737E-01  4912   0.962E+00    0.299E+00
DAV:   3    -0.280978976022E+03   -0.20943E-01   -0.35103E-01  6176   0.515E+00    0.264E+00
DAV:   4    -0.280983824064E+03   -0.48480E-02   -0.53111E-02  4616   0.861E-01    0.274E+00
DAV:   5    -0.280983785301E+03    0.38763E-04   -0.88954E-03  6160   0.416E-01    0.330E+00
DAV:   6    -0.280973456153E+03    0.10329E-01   -0.32075E-02  4928   0.281E+00    0.397E+00
DAV:   7    -0.280980070892E+03   -0.66147E-02   -0.16180E-02  5208   0.185E+00    0.422E+00
DAV:   8    -0.280989553245E+03   -0.94824E-02   -0.23203E-02  6000   0.168E+00    0.461E+00
DAV:   9    -0.280983652710E+03    0.59005E-02   -0.54704E-03  5344   0.109E+00    0.409E+00
DAV:  10    -0.280977196504E+03    0.64562E-02   -0.12718E-02  6088   0.148E+00    0.345E+00
DAV:  11    -0.280976912949E+03    0.28355E-03   -0.40234E-03  5536   0.319E-01    0.352E+00
DAV:  12    -0.280980036440E+03   -0.31235E-02   -0.25220E-03  4848   0.882E-01    0.390E+00
DAV:  13    -0.280980674166E+03   -0.63773E-03   -0.12313E-03  5144   0.127E-01    0.368E+00
DAV:  14    -0.280972315728E+03    0.83584E-02   -0.96013E-02  5176   0.531E+00    0.131E+00
DAV:  15    -0.280977073551E+03   -0.47578E-02   -0.43368E-02  5048   0.751E-01    0.152E+00
DAV:  16    -0.280974688763E+03    0.23848E-02   -0.36695E-03  5560   0.818E-01    0.179E+00
DAV:  17    -0.280974345316E+03    0.34345E-03   -0.16050E-03  5688   0.231E-01    0.176E+00
DAV:  18    -0.280974553369E+03   -0.20805E-03   -0.97468E-05  5488   0.488E-02    0.180E+00
DAV:  19    -0.280974491356E+03    0.62013E-04   -0.15143E-05  3416   0.263E-02    0.174E+00
DAV:  20    -0.280974150323E+03    0.34103E-03   -0.26425E-04  5752   0.121E-01    0.107E+00
DAV:  21    -0.280972954451E+03    0.11959E-02   -0.36583E-04  4744   0.326E-01    0.701E-01
DAV:  22    -0.280972172428E+03    0.78202E-03   -0.71976E-04  5592   0.325E-01    0.574E-01
DAV:  23    -0.280971821875E+03    0.35055E-03   -0.37414E-04  6296   0.177E-01    0.492E-01
DAV:  24    -0.280971088171E+03    0.73370E-03   -0.99021E-04  4856   0.547E-01    0.321E-01
DAV:  25    -0.280970719524E+03    0.36865E-03   -0.19273E-03  6144   0.448E-01    0.141E-01
DAV:  26    -0.280970726684E+03   -0.71597E-05   -0.28013E-04  5776   0.146E-01    0.817E-02
DAV:  27    -0.280970735399E+03   -0.87153E-05   -0.12658E-05  2776   0.213E-02    0.775E-02
DAV:  28    -0.280970726826E+03    0.85733E-05   -0.44208E-06  2576   0.278E-02    0.791E-02
DAV:  29    -0.280970752899E+03   -0.26073E-04   -0.40853E-05  4152   0.891E-02    0.625E-02
DAV:  30    -0.280970708538E+03    0.44361E-04   -0.19058E-05  2936   0.530E-02    0.342E-02
DAV:  31    -0.280970707066E+03    0.14725E-05   -0.22341E-05  3120   0.181E-02
   1 F= -.28097071E+03 E0= -.28097071E+03  d E =-.126510E-18

AlBr3, as DFT relaxed it:
C2/m; a 6.329, b 10.957, c 6.544, α 90.0, β 108.2, γ 90.0
Al 4g 0.500 0.333 0.000
Br 4i 0.219 0.000 0.233
Br 8j 0.249 0.177 0.770
Al has 6 Br at 2.50 Å.

The relaxation of AlBr3 on the coarser k-mesh, printed by the script:
step   energy/eV  volume/Å³  force/(eV/Å)  pressure/GPa  cycles
   1  -101.70436    227.678        0.0432        -0.844      10
   2  -101.72201    223.145        0.0426          -0.6      10
   3  -101.73638    215.376        0.0068        -0.054      10
   4  -101.73674    215.507        0.0036         0.015       8

VASP's OSZICAR for AlBr3, on the final 5×5×4 k-mesh:
       N       E                     dE             d eps       ncg     rms          rms(c)
DAV:   1    -0.101777571130E+03   -0.10178E+03   -0.12363E+00  2672   0.642E+00    0.168E+00
DAV:   2    -0.101739798156E+03    0.37773E-01   -0.97469E-02  3136   0.142E+00    0.131E+00
DAV:   3    -0.101738130816E+03    0.16673E-02   -0.43994E-02  3176   0.845E-01    0.860E-01
DAV:   4    -0.101738535481E+03   -0.40467E-03   -0.55895E-03  3176   0.369E-01    0.791E-02
DAV:   5    -0.101738261193E+03    0.27429E-03   -0.70641E-04  3088   0.144E-01    0.235E-02
DAV:   6    -0.101738294894E+03   -0.33702E-04   -0.11053E-04  3480   0.452E-02    0.676E-02
DAV:   7    -0.101738279887E+03    0.15008E-04   -0.77551E-06  2992   0.118E-02    0.319E-02
DAV:   8    -0.101738278153E+03    0.17336E-05   -0.66463E-07  2080   0.403E-03
   1 F= -.10173828E+03 E0= -.10173828E+03  d E =-.648085E-19

AlBrO, as DFT relaxed it:
Pca21; a 5.570, b 8.651, c 4.955, α 90.0, β 90.0, γ 90.0
Al 4a 0.591 0.091 0.990
Br 4a 0.495 0.333 0.095
O 4a 0.872 0.035 0.144
Al has 4 Br/O at 1.79–2.23 Å.

The relaxation of AlBrO on the coarser k-mesh, printed by the script:
step   energy/eV  volume/Å³  force/(eV/Å)  pressure/GPa  cycles
   1  -130.85861    249.432        0.0367        -0.961       9
   2  -130.87755    244.467        0.0408        -0.459       9
   3  -130.88867    238.007        0.0277         0.215      10
   4  -130.89044    238.764        0.0162         0.098       9
   5  -130.89066    238.771        0.0025         0.039      10

VASP's OSZICAR for AlBrO, on the final 5×4×3 k-mesh:
       N       E                     dE             d eps       ncg     rms          rms(c)
DAV:   1    -0.130905735877E+03   -0.13091E+03   -0.20030E+00  2408   0.119E+01    0.278E+00
DAV:   2    -0.130893537609E+03    0.12198E-01   -0.54259E-02  2588   0.159E+00    0.207E+00
DAV:   3    -0.130893448488E+03    0.89121E-04   -0.35552E-02  2328   0.952E-01    0.290E-01
DAV:   4    -0.130890954153E+03    0.24943E-02   -0.89519E-03  2492   0.547E-01    0.262E-01
DAV:   5    -0.130891078714E+03   -0.12456E-03   -0.13592E-03  2408   0.157E-01    0.945E-02
DAV:   6    -0.130891083511E+03   -0.47965E-05   -0.15044E-04  2704   0.823E-02    0.666E-02
DAV:   7    -0.130891119616E+03   -0.36105E-04   -0.31798E-05  2664   0.323E-02    0.391E-02
DAV:   8    -0.130891107095E+03    0.12520E-04   -0.72064E-06  1896   0.157E-02    0.137E-02
DAV:   9    -0.130891108449E+03   -0.13536E-05   -0.74765E-07  1384   0.787E-03
   1 F= -.13089111E+03 E0= -.13089111E+03  d E =-.969598E-28

Al2AgBr7, as DFT relaxed it:
P-1; a 6.966, b 7.438, c 12.413, α 89.7, β 75.4, γ 88.2
Al 2i 0.010 0.802 0.163
Al 2i 0.717 0.542 0.677
Ag 2i 0.459 0.005 0.277
Br 2i 0.513 0.372 0.166
Br 2i 0.972 0.528 0.276
Br 2i 0.656 0.149 0.891
Br 2i 0.881 0.746 0.019
Br 2i 0.634 0.307 0.581
Br 2i 0.844 0.022 0.285
Br 2i 0.796 0.787 0.561
Al has 4 Br at 2.25–2.44 Å; Ag has 5 Br at 2.68–3.04 Å.

The relaxation of Al2AgBr7 on the coarser k-mesh, printed by the script:
step   energy/eV  volume/Å³  force/(eV/Å)  pressure/GPa  cycles
   1  -268.92449    616.573         0.146         0.468      11
   2  -268.92226     628.98        0.1437         0.232      14
   3  -268.93769    620.806        0.0208         0.022      10
   4  -268.93833    622.012        0.0145        -0.022      11

VASP's OSZICAR for Al2AgBr7, on the final 4×3×2 k-mesh:
       N       E                     dE             d eps       ncg     rms          rms(c)
DAV:   1    -0.269025312281E+03   -0.26903E+03   -0.42642E+00  4108   0.175E+01    0.292E+00
DAV:   2    -0.268937413525E+03    0.87899E-01   -0.53089E-01  4488   0.101E+01    0.243E+00
DAV:   3    -0.268939563611E+03   -0.21501E-02   -0.28719E-01  4952   0.532E+00    0.153E+00
DAV:   4    -0.268939079582E+03    0.48403E-03   -0.79564E-02  4368   0.458E+00    0.878E-01
DAV:   5    -0.268938715159E+03    0.36442E-03   -0.13152E-02  4276   0.164E+00    0.467E-01
DAV:   6    -0.268938537424E+03    0.17774E-03   -0.30153E-03  3704   0.244E-01    0.957E-02
DAV:   7    -0.268938546560E+03   -0.91361E-05   -0.27967E-04  4548   0.714E-02    0.815E-02
DAV:   8    -0.268938555958E+03   -0.93981E-05   -0.53622E-05  4008   0.734E-02    0.283E-02
DAV:   9    -0.268938570938E+03   -0.14980E-04   -0.10057E-04  4128   0.102E-01    0.109E-02
DAV:  10    -0.268938561598E+03    0.93398E-05   -0.74064E-06  2208   0.469E-02    0.423E-03
DAV:  11    -0.268938560992E+03    0.60662E-06   -0.10043E-05  2120   0.155E-02
   1 F= -.26893856E+03 E0= -.26893856E+03  d E =-.182142E-80

AgBr, as DFT relaxed it:
Fm-3m; a 5.739, b 5.739, c 5.739, α 90.0, β 90.0, γ 90.0
Ag 4a 0.000 0.000 0.000
Br 4b 0.500 0.000 0.000
Ag has 6 Br at 2.87 Å.

The relaxation of AgBr on the coarser k-mesh, printed by the script:
step  energy/eV  volume/Å³  force/(eV/Å)  pressure/GPa  cycles
   1  -32.69625     48.639             0        -1.253       8
   2  -32.70139     47.673             0        -0.345      10
   3  -32.70182     47.264             0          0.08      11

VASP's OSZICAR for AgBr, on the final 7×7×7 k-mesh:
       N       E                     dE             d eps       ncg     rms          rms(c)
DAV:   1    -0.327128227196E+02   -0.32713E+02   -0.70250E-01  1472   0.716E+00    0.825E-01
DAV:   2    -0.327066464058E+02    0.61763E-02   -0.28067E-02  2080   0.212E+00    0.532E-01
DAV:   3    -0.327052085053E+02    0.14379E-02   -0.31036E-03  1824   0.621E-01    0.177E-01
DAV:   4    -0.327050672104E+02    0.14129E-03   -0.90049E-04  2000   0.493E-01    0.306E-02
DAV:   5    -0.327050521836E+02    0.15027E-04   -0.97331E-05  1712   0.162E-01    0.148E-02
DAV:   6    -0.327050585526E+02   -0.63691E-05   -0.10776E-05  1984   0.220E-02    0.147E-03
DAV:   7    -0.327050580504E+02    0.50224E-06   -0.35312E-07  1328   0.352E-03
   1 F= -.32705058E+02 E0= -.32705058E+02  d E =-.160947E-65

AlBr4, as DFT relaxed it:
P-1; a 6.742, b 7.065, c 7.364, α 90.3, β 93.2, γ 112.1
Al 2i 0.231 0.965 0.911
Br 2i 0.540 0.254 0.989
Br 2i 0.011 0.202 0.869
Br 2i 0.174 0.840 0.621
Br 2i 0.679 0.601 0.542
Al has 5 Br at 2.26–2.64 Å; Br–Br contacts of 2.34 Å.

The relaxation of AlBr4 on the coarser k-mesh, printed by the script:
step   energy/eV  volume/Å³  force/(eV/Å)  pressure/GPa  cycles
   1  -127.18721    396.246        0.0298        -0.505      10
   2   -127.2131    388.363        0.0257        -0.449       9
   3  -127.25899    373.093        0.0211        -0.333      11
   4  -127.29212    360.561        0.0323        -0.219      10
   5  -127.31924    349.915        0.0797         -0.14      10
   6   -127.3434    339.763        0.1713        -0.101      10
   7  -127.36011    329.233        0.2461        -0.053      10
   8  -127.36976    326.457         0.136          0.05       9
   9  -127.38061    327.785        0.1343        -0.018       9
  10  -127.37751    331.708        0.2193        -0.045      10
  11  -127.38763    331.022        0.0639        -0.023      10
  12  -127.38982    330.902        0.0892        -0.158       9
  13  -127.39777    331.786        0.1655        -0.225      10
  14  -127.40521     331.55        0.3164        -0.238      10
  15  -127.41267    331.486        0.2388         0.064      10
  16  -127.42805    329.079          0.22        -0.046       9
  17  -127.43254    323.792        0.1436          0.14       9
  18  -127.44118    321.212        0.1378         0.016       9
  19  -127.43729    326.646        0.2192        -0.097      10
  20  -127.44588    326.801        0.1367        -0.049       9
  21  -127.44707    325.751        0.1369         0.005       8
  22  -127.44893    325.071        0.0446        -0.018       8
  23  -127.44933    325.146        0.0213        -0.035       8
  24   -127.4498    324.823        0.0093         0.007       8
  25  -127.45042    324.747        0.0318         0.018      10
  26  -127.45055    324.442        0.0167         0.017       9

VASP's OSZICAR for AlBr4, on the final 4×4×3 k-mesh:
       N       E                     dE             d eps       ncg     rms          rms(c)
DAV:   1    -0.127462159293E+03   -0.12746E+03   -0.14429E+00  2496   0.642E+00    0.174E+00
DAV:   2    -0.127454108178E+03    0.80511E-02   -0.65377E-02  2960   0.104E+00    0.143E+00
DAV:   3    -0.127454816919E+03   -0.70874E-03   -0.30603E-02  2968   0.646E-01    0.508E-01
DAV:   4    -0.127453979684E+03    0.83724E-03   -0.48261E-03  2904   0.280E-01    0.226E-01
DAV:   5    -0.127453991930E+03   -0.12246E-04   -0.51476E-04  3024   0.922E-02    0.880E-02
DAV:   6    -0.127453994515E+03   -0.25851E-05   -0.50221E-05  3112   0.351E-02    0.567E-02
DAV:   7    -0.127453998311E+03   -0.37958E-05   -0.92032E-06  2760   0.125E-02    0.597E-03
DAV:   8    -0.127453998941E+03   -0.63011E-06   -0.12189E-06  1864   0.534E-03
   1 F= -.12745400E+03 E0= -.12745400E+03  d E =-.131060E-21

Al, as DFT relaxed it:
Fm-3m; a 3.976, b 3.976, c 3.976, α 90.0, β 90.0, γ 90.0
Al 4a 0.000 0.000 0.000
Al has 12 neighbours at 2.81 Å.

The relaxation of Al on the coarser k-mesh, printed by the script:
step  energy/eV  volume/Å³  force/(eV/Å)  pressure/GPa  cycles
   1   -6.65716      15.92             0        -1.198       8
   2   -6.65804     15.712             0         0.043       8

VASP's OSZICAR for Al, on the final 14×14×14 k-mesh:
       N       E                     dE             d eps       ncg     rms          rms(c)
DAV:   1    -0.666797139243E+01   -0.66680E+01   -0.21245E-01  6272   0.112E+00    0.170E+00
DAV:   2    -0.666848075630E+01   -0.50936E-03   -0.32603E-04  5760   0.739E-02    0.112E+00
DAV:   3    -0.666880658288E+01   -0.32583E-03   -0.14007E-04  5920   0.380E-02    0.122E-01
DAV:   4    -0.666878195014E+01    0.24633E-04   -0.93949E-07  3520   0.297E-03    0.248E-02
DAV:   5    -0.666877769966E+01    0.42505E-05   -0.28330E-07  5888   0.126E-03    0.680E-03
DAV:   6    -0.666877617913E+01    0.15205E-05   -0.37359E-09  2768   0.187E-04    0.118E-03
DAV:   7    -0.666877595399E+01    0.22513E-06   -0.19498E-10  2576   0.584E-05
   1 F= -.66687760E+01 E0= -.66677903E+01  d E =-.197132E-02

Ga3Br7, as DFT relaxed it:
Pna21; a 12.492, b 9.219, c 10.886, α 90.0, β 90.0, γ 90.0
Ga 4a 0.417 0.870 0.164
Ga 4a 0.677 0.077 0.995
Ga 4a 0.614 0.622 0.758
Br 4a 0.207 0.950 0.332
Br 4a 0.344 0.128 0.618
Br 4a 0.504 0.194 0.311
Br 4a 0.741 0.758 0.627
Br 4a 0.783 0.030 0.414
Br 4a 0.482 0.817 0.429
Br 4a 0.034 0.049 0.630
Ga has 4 or 5 Br at 2.29–3.55 Å.

The relaxation of Ga3Br7 on the coarser k-mesh, printed by the script:
step   energy/eV  volume/Å³  force/(eV/Å)  pressure/GPa  cycles
   1  -531.31996   1393.866        0.1163        -0.663      19
   2  -531.43457    1366.17        0.1192        -0.553      13
   3  -531.58591   1325.923        0.1007        -0.412      17
   4  -531.69644   1288.857        0.0659        -0.219      13
   5  -531.74736   1253.649        0.0432        -0.041       6
   6  -531.74783   1247.472         0.032         0.047      11
   7  -531.75235   1249.858        0.0202         0.365      13
   8  -531.71645   1268.659        0.0762         0.175      23
   9  -531.74504   1261.252        0.0328        -0.078      11
  10  -531.75103   1257.428        0.0143        -0.052      12
  11  -531.75126   1251.533         0.017         0.036      14
  12  -531.75374   1253.621        0.0085        -0.022      11

VASP's OSZICAR for Ga3Br7, on the final 3×2×2 k-mesh:
       N       E                     dE             d eps       ncg     rms          rms(c)
DAV:   1    -0.531724909281E+03   -0.53172E+03   -0.72736E+00  3776   0.926E+00    0.712E+00
DAV:   2    -0.531668934695E+03    0.55975E-01   -0.75546E-01  5600   0.469E+00    0.614E+00
DAV:   3    -0.531686384289E+03   -0.17450E-01   -0.15821E-01  5768   0.117E+00    0.585E+00
DAV:   4    -0.531694835087E+03   -0.84508E-02   -0.23732E-01  6224   0.115E+00    0.356E+00
DAV:   5    -0.531690653382E+03    0.41817E-02   -0.41580E-02  5136   0.776E-01    0.196E+00
DAV:   6    -0.531691750978E+03   -0.10976E-02   -0.74752E-03  5424   0.658E-01    0.149E+00
DAV:   7    -0.531690150118E+03    0.16009E-02   -0.41836E-03  6312   0.278E-01    0.238E+00
DAV:   8    -0.531693383760E+03   -0.32336E-02   -0.30216E-03  6248   0.202E-01    0.139E+00
DAV:   9    -0.531692763137E+03    0.62062E-03   -0.25829E-04  4864   0.657E-02    0.779E-01
DAV:  10    -0.531692745902E+03    0.17234E-04   -0.35985E-05  3512   0.237E-02    0.542E-01
DAV:  11    -0.531692073057E+03    0.67285E-03   -0.87247E-05  3696   0.260E-02    0.232E-01
DAV:  12    -0.531692329262E+03   -0.25621E-03   -0.14203E-05  2944   0.152E-02    0.146E-02
DAV:  13    -0.531692345588E+03   -0.16326E-04   -0.33216E-06  2704   0.105E-02    0.686E-03
DAV:  14    -0.531692324478E+03    0.21110E-04   -0.21406E-06  2608   0.863E-03    0.137E-02
DAV:  15    -0.531692367860E+03   -0.43382E-04   -0.16450E-06  2552   0.599E-03    0.169E-02
DAV:  16    -0.531692344050E+03    0.23811E-04   -0.12817E-06  2536   0.590E-03    0.212E-03
DAV:  17    -0.531692347520E+03   -0.34699E-05   -0.10508E-06  2504   0.414E-03
   1 F= -.53169235E+03 E0= -.53169235E+03  d E =-.669064E-22

Br, as DFT relaxed it:
Cmce; a 6.776, b 4.182, c 8.652, α 90.0, β 90.0, γ 90.0
Br 8f 0.500 0.646 0.117
Br–Br contacts of 2.36 Å.

The relaxation of Br on the coarser k-mesh, printed by the script:
step  energy/eV  volume/Å³  force/(eV/Å)  pressure/GPa  cycles
   1  -52.21474    136.246        0.0557        -0.662       7
   2  -52.23058    133.533        0.0527        -0.547       9
   3  -52.26442    127.345        0.0112        -0.397      10
   4  -52.26892    119.713        0.0194         0.273      11
   5  -52.27252     123.01        0.0198        -0.044      10
   6  -52.27262    122.603        0.0126         0.039       9

VASP's OSZICAR for Br, on the final 9×9×4 k-mesh:
       N       E                     dE             d eps       ncg     rms          rms(c)
DAV:   1    -0.522728698828E+02   -0.52273E+02   -0.50107E-01  4856   0.392E+00    0.344E-01
DAV:   2    -0.522728690690E+02    0.81379E-06   -0.12284E-02  6104   0.526E-01    0.220E-01
DAV:   3    -0.522726440334E+02    0.22504E-03   -0.31074E-03  5552   0.272E-01    0.415E-02
DAV:   4    -0.522726588735E+02   -0.14840E-04   -0.49470E-04  5800   0.962E-02    0.270E-02
DAV:   5    -0.522726794507E+02   -0.20577E-04   -0.51083E-05  5856   0.389E-02    0.733E-03
DAV:   6    -0.522726788046E+02    0.64606E-06   -0.17114E-06  5408   0.592E-03
   1 F= -.52272679E+02 E0= -.52272679E+02  d E =-.150735E-13

The lowest states of the two searches for GaAgBr4, in the potential:
group    atoms  Å³/atom  meV/atom
P212121     24    29.90       0.0
Pmn21       12    29.94       0.3
Pmn21       12    29.95       0.3
P21/c       24    29.81       1.5
P21/c       24    29.80       1.5
Pmc21       24    29.86       1.9
P21/c       24    29.10       2.8
P21/c       24    29.09       2.8
P1          48    29.83       3.2
I-42m        6    29.89       3.8
I-42m        6    29.91       3.8
P21/c       24    30.18       4.6

The lowest of them:
P212121; a 6.552, b 7.993, c 13.702, α 90.0, β 90.0, γ 90.0
Ga 4a 0.886 0.499 0.910
Ag 4a 0.393 0.501 0.074
Br 4a 0.746 0.730 0.830
Br 4a 0.244 0.231 0.169
Br 4a 0.740 0.001 0.108
Br 4a 0.302 0.999 0.924
Ga has 4 Br at 2.33 Å; Ag has 4 Br at 2.68–2.70 Å.

The lowest states of the two searches for AlAgBr4, in the potential:
group  atoms  Å³/atom  meV/atom
Pnma      24    29.98       0.0
Pnma      24    30.00       0.0
Pmn21     12    29.99       0.2
Pmn21     12    29.97       0.2
P21/c     24    29.91       2.9
I-42m      6    29.94       3.9
I-42m      6    29.95       3.9
P21/c     24    30.22       4.2
P21/c     24    30.22       4.2
P21/c     24    29.15       4.4
P21/c     24    29.15       4.4
Pm        24    30.28       4.5

The lowest of them:
Pnma; a 13.802, b 7.951, c 6.556, α 90.0, β 90.0, γ 90.0
Al 4c 0.160 0.750 0.120
Ag 4c 0.177 0.250 0.112
Br 4c 0.357 0.250 0.271
Br 4c 0.178 0.250 0.703
Br 8d 0.419 0.021 0.757
Al has 4 Br at 2.30 Å; Ag has 4 Br at 2.68–2.70 Å.

The lowest states of the two searches for AlBr3, in the potential:
group  atoms  Å³/atom  meV/atom
R-3        8    26.31       0.0
R-3        8    26.31       0.0
P-1       32    26.34       0.0
P-31c     16    26.33       0.0
P-31c     16    26.34       0.0
P1        24    26.39       0.3
P-1       16    26.41       0.5
P-1       24    26.41       0.6
P-1       64    26.40       0.7
Cc        16    26.46       1.0
P1        24    26.46       1.0
P312      24    26.42       1.0

The lowest of them:
R-3; a 6.285, b 6.285, c 18.459, α 90.0, β 90.0, γ 120.0
Al 6c 0.333 0.667 0.333
Br 18f 0.020 0.687 0.256
Al has 6 Br at 2.48 Å.

The lowest states of the two searches for GaBr3, in the potential:
group  atoms  Å³/atom  meV/atom
P21/c     16    31.42       0.0
P21/c     16    31.42       0.0
Cmce      16    31.33       0.2
Cmce      16    31.36       0.2
Ccce      32    31.33       0.6
Ibam      16    31.32       1.0
C2        32    31.32       3.2
C2/m       8    31.48       3.3
C2/m       8    31.47       3.3
P21/c     16    31.87       4.0
Ibca      16    31.27       5.2
P1        16    31.37       5.6

The lowest of them:
P21/c; a 8.779, b 5.518, c 10.899, α 90.0, β 107.8, γ 90.0
Ga 4e 0.798 0.998 0.450
Br 4e 0.669 0.251 0.289
Br 4e 0.670 0.745 0.548
Br 4e 0.999 0.226 0.616
Ga has 4 Br at 2.26–2.45 Å.

The lowest states of the two searches for AlBrO, in the potential:
group  atoms  Å³/atom  meV/atom
Pca21     12    19.86       0.0
Pca21     12    19.86       0.0
P21       24    20.57      10.7
P21/c     12    21.08      11.6
P21/c     12    21.07      11.6
Pc        24    20.29      16.9
P1        48    20.50      17.5
Pc        24    20.38      19.5
Pc        24    20.37      19.5
Cc        24    19.81      31.8
Pmmn       6    16.25      34.1
P21/c     24    20.73      48.3

The lowest of them:
Pca21; a 5.560, b 8.657, c 4.952, α 90.0, β 90.0, γ 90.0
Al 4a 0.591 0.591 0.991
Br 4a 0.496 0.833 0.091
O 4a 0.871 0.535 0.147
Al has 4 Br/O at 1.79–2.22 Å.

The lowest states of the two searches for AlGaBr6, in the potential:
group    atoms  Å³/atom  meV/atom
P212121     32    31.65       0.0
P1          32    31.65       0.0
P1          32    31.64       0.1
P1          32    31.64       0.1
P21/m       32    31.65       0.1
P1          32    31.63       0.1
P1          32    31.65       0.1
C2          32    31.53       0.9
P1          32    31.52       1.0
Iba2        16    31.51       1.0
P-1         32    31.53       1.0
P1          32    31.52       1.0

The lowest of them:
P212121; a 5.541, b 10.945, c 16.703, α 90.0, β 90.0, γ 90.0
Al 4a 0.247 0.376 0.848
Ga 4a 0.746 0.124 0.352
Br 4a 0.022 0.261 0.750
Br 4a 0.999 0.253 0.415
Br 4a 0.001 0.503 0.914
Br 4a 0.971 0.009 0.250
Br 4a 0.993 0.505 0.585
Br 4a 0.507 0.749 0.586
Al has 4 Br at 2.23–2.41 Å; Ga has 4 Br at 2.25–2.46 Å.

The lowest states of the two searches for Ga2AgBr7, in the potential:
group  atoms  Å³/atom  meV/atom
P-1       20    30.72       0.0
P-1       20    30.92       0.6
P-1       20    30.91       0.6
P-1       20    31.09       2.5
P1        20    30.74       2.6
P-1       20    30.63       3.6
P-1       20    30.96       4.6
P-1       20    30.97       4.6
P-1       20    30.84       5.1
P-1       20    30.84       5.1
P1        20    30.73       6.1
P1        20    31.66       6.3

The lowest of them:
P-1; a 6.917, b 7.465, c 12.279, α 89.6, β 75.7, γ 88.7
Ga 2i 0.992 0.698 0.338
Ga 2i 0.720 0.044 0.175
Ag 2i 0.546 0.502 0.219
Br 2i 0.363 0.189 0.926
Br 2i 0.037 0.972 0.221
Br 2i 0.492 0.127 0.336
Br 2i 0.348 0.348 0.609
Br 2i 0.159 0.476 0.217
Br 2i 0.121 0.756 0.487
Br 2i 0.203 0.704 0.940
Ga has 4 Br at 2.27–2.47 Å; Ag has 5 Br at 2.66–3.13 Å.

The lowest states of the two searches for Al2AgBr7, in the potential:
group  atoms  Å³/atom  meV/atom
P-1       20    30.83       0.0
P-1       20    30.82       0.0
P-1       20    31.04       0.2
P-1       20    31.04       0.3
P1        20    30.87       2.0
P-1       20    31.49       2.7
P-1       20    31.49       2.7
P1        20    31.82       4.0
P1        20    31.78       4.0
P-1       20    32.33       4.5
P-1       20    32.30       4.5
P1        20    32.26       5.5

The lowest of them:
P-1; a 6.943, b 7.437, c 12.334, α 89.7, β 75.6, γ 88.2
Al 2i 0.011 0.801 0.163
Al 2i 0.716 0.543 0.677
Ag 2i 0.458 0.000 0.279
Br 2i 0.514 0.374 0.166
Br 2i 0.974 0.529 0.275
Br 2i 0.656 0.148 0.890
Br 2i 0.882 0.745 0.018
Br 2i 0.638 0.311 0.577
Br 2i 0.843 0.019 0.284
Br 2i 0.796 0.789 0.562
Al has 4 Br at 2.24–2.43 Å; Ag has 5 Br at 2.67–3.10 Å.

The lowest states of the two searches for AlGaAg2Br8, in the potential:
group  atoms  Å³/atom  meV/atom
Pmn21     24    29.97       0.0
P21       24    29.95       0.2
P21       24    29.96       0.2
P21       24    29.96       0.2
Pc        24    29.96       0.2
Pm        24    29.96       0.2
Pm        24    29.96       0.2
Pmn21     24    29.96       0.2
Pmn21     24    29.96       0.2
Cc        24    29.96       0.2
Pm        12    29.98       0.2
Pm        24    29.92       2.2

The lowest of them:
P21; a 7.969, b 6.553, c 13.775, α 90.0, β 90.0, γ 90.0
Al 2a 0.750 0.379 0.410
Ga 2a 0.250 0.615 0.090
Ag 2a 0.750 0.609 0.073
Ag 2a 0.250 0.387 0.426
Br 2a 0.981 0.256 0.831
Br 2a 0.750 0.296 0.572
Br 2a 0.251 0.700 0.926
Br 2a 0.750 0.762 0.892
Br 2a 0.250 0.228 0.607
Br 2a 0.021 0.741 0.668
Br 2a 0.479 0.742 0.669
Br 2a 0.482 0.755 0.170
Al has 4 Br at 2.30 Å; Ga has 4 Br at 2.33 Å; Ag has 4 Br at 2.68–2.70 Å.
